# A search for the voltage window for S1: PoPtO3

Its self-consistent runs, the preliminary ones and those for corrections included. Energies and band edges depend on the cutoff and k-points, and different programs and functionals share no zero. More runs aren't shown, and the results use them
| Program | Functional | Cutoff (eV) | Cell | Å³/atom | k-points | Energy (eV) | Pressure (GPa) | Largest force (eV/Å) |
| --- | --- | --- | --- | --- | --- | --- | --- | --- |
| VASP | r2scan+rvv10 (spin) | 500 | Pt6O8 | 12.548 | 6 | −360.60448 |  | 0.0000 |
| VASP | r2scan+rvv10 (spin) | 600 | Pt6O8 | 12.405 | 8 | −360.89674 | 0.152 | 0.0000 |
| VASP | r2scan+rvv10 (spin) | 600 | Pt6O8 | 12.405 | 8 | −360.89674 | 0.155 | 0.0000 |
| VASP | r2scan+rvv10 (spin) | 500 | Pt6O8 | 12.405 | 10 | −360.72692 |  | 0.0000 |
| VASP | r2scan+rvv10 | 500 | Pt6O8 | 12.405 | 10 | −360.72693 |  | 0.0000 |
| VASP | r2scan+rvv10 (spin) | 500 | Pt6O8 | 12.405 | 19 | −360.72693 |  | 0.0001 |
| VASP | r2scan+rvv10 (spin) | 500 | Pt6O8 | 12.405 | 18 | −360.72683 |  | 0.0005 |
| VASP | r2scan+rvv10 | 600 | Pt6O8 | 12.405 | 19 | −360.83041 | 0.403 | 0.0000 |
| VASP | r2scan+rvv10 (spin) | 500 | Pt6Li2O8 | 11.173 | 6 | −375.87660 |  | 0.1002 |
| VASP | r2scan+rvv10 (spin) | 600 | Pt6Li2O8 | 11.083 | 8 | −375.93768 | 0.014 | 0.0080 |
| VASP | r2scan+rvv10 | 500 | Pt6Li2O8 | 11.083 | 10 | −375.82931 |  | 0.0130 |
| VASP | r2scan+rvv10 (spin) | 500 | Pt6Li2O8 | 11.083 | 10 | −375.85493 |  | 0.0168 |
| VASP | r2scan+rvv10 (spin) | 500 | Pt6Li2O8 | 11.083 | 19 | −375.82853 |  | 0.0127 |
| VASP | r2scan+rvv10 (spin) | 500 | Pt12Li4O16 | 11.083 | 14 | −752.03781 |  | 0.0214 |
| VASP | r2scan+rvv10 (spin) | 500 | Pt6Li2O8 | 11.083 | 14 | −376.01887 |  | 0.0208 |
| VASP | r2scan+rvv10 (spin) | 500 | Pt6Li2O8 | 11.083 | 14 | −376.01888 |  | 0.0196 |
| VASP | r2scan+rvv10 (spin) | 600 | Pt6Li2O8 | 11.083 | 19 | −376.04574 | −0.225 | 0.0107 |
| VASP | r2scan+rvv10 (spin) | 600 | Pt6Li2O8 | 11.083 | 19 | −376.04573 | −0.232 | 0.0106 |
